# Thermal conductivity of the lattice: K2Na2Ca10Ag3HgCl28, polymorph S56

The nominal charges in K2Na2Ca10Ag3HgCl28 are K +1, Na +1, Ca +2, Ag +1, Hg +1 and Cl -1.

Thermal conductivity of the lattice of polymorph S56, from three-phonon and isotope scattering in the learned potential (phono3py, relaxation times, with the terms between branches)
| T (K) | Mean over directions (W/(m K)) | Share from coherence between branches |
| --- | --- | --- |
| 100 | 0.528 | 64% |
| 200 | 0.579 | 80% |
| 300 | 0.573 | 85% |
| 600 | 0.528 | 92% |
| 900 | 0.488 | 94% |

At 300 K, in W/(m K)
| Mean | Error bar | Along a | Along b | Along c | Mean with 30 nm grains |
| --- | --- | --- | --- | --- | --- |
| 0.573 | ±0.010 | 0.597 | 0.641 | 0.480 | 0.569 |

Sources of the error bar of S56, added in quadrature
| Source | Arithmetic | Change (W/(m K)) |
| --- | --- | --- |
| Mesh, carried on to an endless one | (0.573 − 0.565)/(∛(147/25) − 1) | 0.010 |
| Range of the constants | 0.563 − 0.565 | −0.002 |

Diffusivity κ/C and effusivity √(κC) of S56, from the mean conductivity and the harmonic heat capacity
| T (K) | κ (W/(m K)) | C (MJ/(m³ K)) | Diffusivity (mm²/s) | Effusivity (W √s/(m² K)) |
| --- | --- | --- | --- | --- |
| 100 | 0.528 | 1.10 | 0.482 | 760 |
| 300 | 0.573 | 1.51 | 0.378 | 930 |
| 600 | 0.528 | 1.57 | 0.336 | 910 |

The modes of S56 at 300 K, with medians weighted by the heat carried as particles
| Median frequency (THz) | Speed (km/s) | Lifetime (ps) | Mean free path (nm) |
| --- | --- | --- | --- |
| 3.2 | 0.83 | 0.63 | 0.57 |

Anharmonicity of S56
| T (K) | Width ÷ frequency, capped at 100%, mean by heat capacity | Heat capacity in overdamped modes | Anharmonic share of the rms force |
| --- | --- | --- | --- |
| 100 | 3.4% | 0.0% | 24% |
| 300 | 9.4% | 0.0% | 43% |
| 600 | 18.7% | 0.0% | 82% |

Limits and warnings
The bar is the mean's alone, and covers the mesh and the range of the third-order constants, but those constants weren't tested against DFT for S56. It doesn't cover the harmonic supercell's size, four-phonon scattering, the shift of frequencies with temperature or defects, which may matter more.
In S56 the modes' widths at 300 K average 9% of their frequencies, counting none as over 100%, and modes wider than their frequency hold 0.0% of the heat capacity. The theory takes the widths to be small, so the value is far rougher than its bar.
The potential has no spins, so magnetic order, its heat capacity and its coupling to the lattice are left out.
In S56 43% of the rms force at 300 K isn't harmonic, so its values at that temperature and above are rough.
For Ag in S56 41% of the rms force isn't harmonic at 100 K, so that element's motion is rough from there.
No separate long-range electric term is added to the phonons, so the splitting of longitudinal from transverse optical modes is missing at Γ and rough near it.
The values are for a perfect crystal, and assume that the phase survives at each temperature.

Wall time and hardware
The test of anharmonicity, the third-order constants and phono3py's three runs, in the learned potential, for S56 (46 atoms in the cell): 2,338 s on one H100 and 20 CPU cores, both shared with up to five other calculations.


Relaxed in the learned potential, S56 has the same structure as S68, with no atom over 0.01 Å from its counterpart. So these
  values are that one structure's, and can't tell those polymorphs apart.



Further known sources of error: the mesh of k-points or wave vectors.